# A search for the easiest hydrolysis for S1: KAsPo3

Its self-consistent runs, the preliminary ones and those for corrections included. Energies and band edges depend on the cutoff and k-points, and different programs and functionals share no zero. More runs aren't shown, and the results use them
| Program | Functional | Cutoff (eV) | Cell | Å³/atom | k-points | Energy (eV) | Pressure (GPa) | Largest force (eV/Å) |
| --- | --- | --- | --- | --- | --- | --- | --- | --- |
| VASP | r2scan+rvv10 | 600 | O1H2 | 650.000 | 1 | −15.06425 | −0.002 | 0.0013 |
| VASP | r2scan+rvv10 | 600 | O1H2 | 650.000 | 1 | −15.06427 | −0.002 | 0.0012 |
| VASP | r2scan+rvv10 | 600 | As1H3 | 487.500 | 1 | −23.92484 | −0.003 | 0.0040 |
| VASP | r2scan+rvv10 | 600 | As1H3 | 487.500 | 1 | −23.92484 | −0.003 | 0.0041 |
| VASP | r2scan+rvv10 (spin) | 500 | K2Po6As2 | 46.020 | 7 | −400.02011 |  | 0.1887 |
| VASP | r2scan+rvv10 | 600 | K2Po6As2 | 40.592 | 6 | −400.19285 | 0.002 | 0.0478 |
| VASP | r2scan+rvv10 | 600 | K2Po6As2 | 40.441 | 6 | −400.19555 | 0.017 | 0.0174 |
| VASP | r2scan+rvv10 | 600 | K2Po6As2 | 40.483 | 7 | −400.48524 | −0.053 | 0.0113 |
| VASP | r2scan+rvv10 | 600 | K2Po6As2 | 41.404 | 7 | −400.26309 | −0.007 | 0.0199 |
| VASP | r2scan+rvv10 | 600 | K2Po6As2 | 40.372 | 7 | −400.48749 | 0.017 | 0.0195 |
| VASP | r2scan+rvv10 | 600 | K2Po6As2 | 39.106 | 20 | −400.56312 | −0.024 | 0.0226 |
| VASP | r2scan+rvv10 | 600 | K2Po6As2 | 39.106 | 22 | −400.64998 | −0.063 | 0.1424 |
| VASP | r2scan+rvv10 | 600 | K2Po6As2 | 39.103 | 22 | −400.68605 | 0.005 | 0.0070 |
